# A comparison of methods: TiSi3PbSe9 (part 2 of 2)

The nominal charges in TiSi3PbSe9 are Ti +4, Si +4, Pb +2 and Se -2.

VASP's OUTCAR for polymorph S17, relaxed in r2SCAN+D3(BJ)
  FREE ENERGIE OF THE ION-ELECTRON SYSTEM (eV)
  ---------------------------------------------------
  free  energy   TOTEN  =      -474.96645052 eV
  energy  without entropy=     -474.96645052  energy(sigma->0) =     -474.96645052
 Edisp (eV)   -4.21788
  in kB      -0.84754    -1.37990    -0.80160     0.00000     0.00000     0.04456
  external pressure =       -1.01 kB  Pullay stress =        0.00 kB
 VOLUME and BASIS-vectors are now :
 -----------------------------------------------------------------------------
  energy-cutoff  :      600.00
  volume of cell :      738.86
      direct lattice vectors                 reciprocal lattice vectors
     0.000000000 -3.606079393  0.000000000    -0.000000000 -0.277309480  0.000000000
   -11.911769404  0.000000000 -0.013243842    -0.083919494 -0.000000000 -0.027963354
     5.729492165 -0.000000000-17.194506601     0.000064638  0.000000000 -0.058136571
  length of vectors
     3.606079393 11.911776767 18.123965838     0.277309480  0.088455812  0.058136607

VASP's OUTCAR for polymorph S17, relaxed in r2SCAN+D4
  FREE ENERGIE OF THE ION-ELECTRON SYSTEM (eV)
  ---------------------------------------------------
  free  energy   TOTEN  =      -474.03260662 eV
  energy  without entropy=     -474.03260662  energy(sigma->0) =     -474.03260662
  Edisp (eV):   -3.24580
  in kB      -0.90250    -0.89705    -0.90699     0.00000     0.00000     0.01581
  external pressure =       -0.90 kB  Pullay stress =        0.00 kB
 VOLUME and BASIS-vectors are now :
 -----------------------------------------------------------------------------
  energy-cutoff  :      600.00
  volume of cell :      750.17
      direct lattice vectors                 reciprocal lattice vectors
     0.000000000 -3.611994365  0.000000000     0.000000000 -0.276855360  0.000000000
   -11.975871649 -0.000000000 -0.015849744    -0.083465699 -0.000000000 -0.026845663
     5.575535750  0.000000000-17.334866747     0.000076315  0.000000000 -0.057662659
  length of vectors
     3.611994365 11.975882138 18.209453700     0.276855360  0.087676751  0.057662709

VASP's OUTCAR for polymorph S17, relaxed in r2SCAN+rVV10
  FREE ENERGIE OF THE ION-ELECTRON SYSTEM (eV)
  ---------------------------------------------------
  free  energy   TOTEN  =      -465.79408312 eV
  energy  without entropy=     -465.79408312  energy(sigma->0) =     -465.79408312
  in kB      -0.24758    -1.22351    -1.28853    -0.00678     0.09348    -0.00949
  external pressure =       -0.92 kB  Pullay stress =        0.00 kB
 VOLUME and BASIS-vectors are now :
 -----------------------------------------------------------------------------
  energy-cutoff  :      600.00
  volume of cell :      742.86
      direct lattice vectors                 reciprocal lattice vectors
     3.608320636  0.000281897  0.000480945     0.277137214  0.000063568  0.000108948
    -0.002747441 11.942159921  0.020925972    -0.000010250  0.083688144  0.027848997
    -0.005458085 -5.733414489 17.229301617    -0.000007724 -0.000101646  0.058006831
  length of vectors
     3.608320679 11.942178571 18.158218681     0.277137243  0.088200183  0.058006920

VASP's OUTCAR for polymorph S35, relaxed in r2SCAN+D3(BJ)
  FREE ENERGIE OF THE ION-ELECTRON SYSTEM (eV)
  ---------------------------------------------------
  free  energy   TOTEN  =      -950.08273681 eV
  energy  without entropy=     -950.08273681  energy(sigma->0) =     -950.08273681
 Edisp (eV)   -8.38388
  in kB      -0.97833    -0.87487    -0.74596     0.16546     0.02270     0.06195
  external pressure =       -0.87 kB  Pullay stress =        0.00 kB
 VOLUME and BASIS-vectors are now :
 -----------------------------------------------------------------------------
  energy-cutoff  :      600.00
  volume of cell :     1493.85
      direct lattice vectors                 reciprocal lattice vectors
     6.170358886  0.028316386  0.008738366     0.161932800  0.024867191  0.012858222
    -2.203485719 14.330467986  0.035629653    -0.000329404  0.069714101  0.006693236
    -1.090446808 -1.625443157 16.876307387    -0.000083152 -0.000160058  0.059233880
  length of vectors
     6.170430047 14.498928632 16.989434679     0.164334849  0.070035446  0.059234154

VASP's OUTCAR for polymorph S35, relaxed in r2SCAN+D4
  FREE ENERGIE OF THE ION-ELECTRON SYSTEM (eV)
  ---------------------------------------------------
  free  energy   TOTEN  =      -948.28374734 eV
  energy  without entropy=     -948.28374734  energy(sigma->0) =     -948.28374734
  Edisp (eV):   -6.49466
  in kB      -0.87967    -0.90973    -0.99257    -0.00377     0.02907    -0.02025
  external pressure =       -0.93 kB  Pullay stress =        0.00 kB
 VOLUME and BASIS-vectors are now :
 -----------------------------------------------------------------------------
  energy-cutoff  :      600.00
  volume of cell :     1513.49
      direct lattice vectors                 reciprocal lattice vectors
     6.187677722  0.030495591  0.007374244     0.161472232  0.025055454  0.013260812
    -2.243049291 14.437506940  0.034076908    -0.000349146  0.069193691  0.006821448
    -1.130049846 -1.674081563 16.923287688    -0.000069658 -0.000150247  0.059070659
  length of vectors
     6.187757263 14.610750768 17.043392500     0.163941778  0.069530000  0.059070891

VASP's OUTCAR for polymorph S35, relaxed in r2SCAN+rVV10
  FREE ENERGIE OF THE ION-ELECTRON SYSTEM (eV)
  ---------------------------------------------------
  free  energy   TOTEN  =      -931.73774517 eV
  energy  without entropy=     -931.73774517  energy(sigma->0) =     -931.73774517
  in kB      -0.96929    -1.00065    -0.82551     0.05095     0.03165     0.09437
  external pressure =       -0.93 kB  Pullay stress =        0.00 kB
 VOLUME and BASIS-vectors are now :
 -----------------------------------------------------------------------------
  energy-cutoff  :      600.00
  volume of cell :     1495.93
      direct lattice vectors                 reciprocal lattice vectors
     6.174325516  0.029448727  0.000047769     0.161841474  0.025041185  0.013158714
    -2.220310740 14.339258534  0.020239917    -0.000332383  0.069677232  0.007023968
    -1.108448403 -1.707074477 16.881596047    -0.000000059 -0.000083609  0.059227647
  length of vectors
     6.174395744 14.510152471 17.003853864     0.164295086  0.070031159  0.059227706

VASP's OUTCAR for polymorph S97, relaxed in r2SCAN+D3(BJ)
  FREE ENERGIE OF THE ION-ELECTRON SYSTEM (eV)
  ---------------------------------------------------
  free  energy   TOTEN  =      -474.80355760 eV
  energy  without entropy=     -474.80355760  energy(sigma->0) =     -474.80355760
 Edisp (eV)   -3.89089
  in kB      -0.71134    -0.92960    -0.75992    -0.01237     0.01211    -0.02680
  external pressure =       -0.80 kB  Pullay stress =        0.00 kB
 VOLUME and BASIS-vectors are now :
 -----------------------------------------------------------------------------
  energy-cutoff  :      600.00
  volume of cell :      794.75
      direct lattice vectors                 reciprocal lattice vectors
     6.349676306  0.010035580 -0.011481087     0.157506420  0.008388244  0.017329703
    -0.554349810 10.536285345 -0.061586446    -0.000104088  0.095053802  0.025519853
    -1.139027679 -3.195969100 11.899381087     0.000151431  0.000500054  0.084186785
  length of vectors
     6.349694616 10.551038123 12.373636199     0.158678775  0.098420013  0.084188407

VASP's OUTCAR for polymorph S97, relaxed in r2SCAN+D4
  FREE ENERGIE OF THE ION-ELECTRON SYSTEM (eV)
  ---------------------------------------------------
  free  energy   TOTEN  =      -473.96652716 eV
  energy  without entropy=     -473.96652716  energy(sigma->0) =     -473.96652716
  Edisp (eV):   -2.98803
  in kB      -0.63037    -0.96708    -0.85652     0.05420     0.01552    -0.10944
  external pressure =       -0.82 kB  Pullay stress =        0.00 kB
 VOLUME and BASIS-vectors are now :
 -----------------------------------------------------------------------------
  energy-cutoff  :      600.00
  volume of cell :      809.73
      direct lattice vectors                 reciprocal lattice vectors
     6.368116298  0.007745456 -0.017394411     0.157070628  0.008918806  0.018000374
    -0.594300100 10.580893512 -0.056768208    -0.000045544  0.094644068  0.025469773
    -1.195536985 -3.240020882 12.037575422     0.000226754  0.000459221  0.083219331
  length of vectors
     6.368144765 10.597722527 12.523189132     0.158350058  0.098011280  0.083220907

VASP's OUTCAR for polymorph S97, relaxed in r2SCAN+rVV10
  FREE ENERGIE OF THE ION-ELECTRON SYSTEM (eV)
  ---------------------------------------------------
  free  energy   TOTEN  =      -465.66891336 eV
  energy  without entropy=     -465.66891336  energy(sigma->0) =     -465.66891336
  in kB      -0.67361    -0.93284    -0.93870    -0.13887    -0.04762    -0.10188
  external pressure =       -0.85 kB  Pullay stress =        0.00 kB
 VOLUME and BASIS-vectors are now :
 -----------------------------------------------------------------------------
  energy-cutoff  :      600.00
  volume of cell :      798.19
      direct lattice vectors                 reciprocal lattice vectors
     6.354994406  0.008506163 -0.016590053     0.157389051  0.008147345  0.016626743
    -0.541722349 10.545695752 -0.039590267    -0.000060787  0.094917582  0.025381665
    -1.094621273 -3.189418247 11.924565759     0.000218766  0.000326467  0.083967897
  length of vectors
     6.355021754 10.559674682 12.392169020     0.158474418  0.098252633  0.083968816

VASP's OUTCAR for polymorph S108, relaxed in r2SCAN+D3(BJ)
  FREE ENERGIE OF THE ION-ELECTRON SYSTEM (eV)
  ---------------------------------------------------
  free  energy   TOTEN  =      -474.78626127 eV
  energy  without entropy=     -474.78626127  energy(sigma->0) =     -474.78626127
 Edisp (eV)   -3.83989
  in kB      -0.83568    -0.98064    -0.90108    -0.07857     0.01738    -0.16666
  external pressure =       -0.91 kB  Pullay stress =        0.00 kB
 VOLUME and BASIS-vectors are now :
 -----------------------------------------------------------------------------
  energy-cutoff  :      600.00
  volume of cell :      804.49
      direct lattice vectors                 reciprocal lattice vectors
     6.341257732  0.012550734 -0.020234061     0.157791518  0.008503808  0.034763909
    -0.559382924 10.583780274 -0.049952819    -0.000143537  0.094541074  0.013657761
    -2.550604285 -1.737746544 12.002136596     0.000265419  0.000407816  0.083433950
  length of vectors
     6.341302435 10.598670172 12.392603767     0.161799281  0.095522613  0.083435368

VASP's OUTCAR for polymorph S108, relaxed in r2SCAN+D4
  FREE ENERGIE OF THE ION-ELECTRON SYSTEM (eV)
  ---------------------------------------------------
  free  energy   TOTEN  =      -473.95683196 eV
  energy  without entropy=     -473.95683196  energy(sigma->0) =     -473.95683196
  Edisp (eV):   -2.95754
  in kB      -0.85950    -0.96901    -0.81245    -0.05712     0.02741    -0.16877
  external pressure =       -0.88 kB  Pullay stress =        0.00 kB
 VOLUME and BASIS-vectors are now :
 -----------------------------------------------------------------------------
  energy-cutoff  :      600.00
  volume of cell :      817.60
      direct lattice vectors                 reciprocal lattice vectors
     6.363046122  0.011209417 -0.021186942     0.157258602  0.008943814  0.035115474
    -0.592736855 10.613733754 -0.048818718    -0.000120848  0.094273279  0.013583104
    -2.607288425 -1.749905353 12.121988295     0.000274372  0.000395298  0.082610796
  length of vectors
     6.363091268 10.630384021 12.522089358     0.161379540  0.095246871  0.082612197

VASP's OUTCAR for polymorph S108, relaxed in r2SCAN+rVV10
  FREE ENERGIE OF THE ION-ELECTRON SYSTEM (eV)
  ---------------------------------------------------
  free  energy   TOTEN  =      -465.65112329 eV
  energy  without entropy=     -465.65112329  energy(sigma->0) =     -465.65112329
  in kB      -0.86643    -0.92218    -0.95183    -0.02575     0.00618    -0.15966
  external pressure =       -0.91 kB  Pullay stress =        0.00 kB
 VOLUME and BASIS-vectors are now :
 -----------------------------------------------------------------------------
  energy-cutoff  :      600.00
  volume of cell :      808.66
      direct lattice vectors                 reciprocal lattice vectors
     6.347505115  0.009370592 -0.019692273     0.157638039  0.008254036  0.034815917
    -0.546845674 10.594092449 -0.035625824    -0.000097830  0.094432246  0.013401583
    -2.569207681 -1.711123001 12.038417173     0.000257573  0.000292959  0.083164010
  length of vectors
     6.347542578 10.608256417 12.427882284     0.161647854  0.095378515  0.083164925

VASP's OUTCAR for polymorph S23, relaxed in r2SCAN+D3(BJ)
  FREE ENERGIE OF THE ION-ELECTRON SYSTEM (eV)
  ---------------------------------------------------
  free  energy   TOTEN  =      -474.87483774 eV
  energy  without entropy=     -474.87483774  energy(sigma->0) =     -474.87483774
 Edisp (eV)   -4.19691
  in kB      -5.44027    -0.11479    -0.09220     0.00068     0.00411     0.00025
  external pressure =       -1.88 kB  Pullay stress =        0.00 kB
 VOLUME and BASIS-vectors are now :
 -----------------------------------------------------------------------------
  energy-cutoff  :      600.00
  volume of cell :      742.83
      direct lattice vectors                 reciprocal lattice vectors
     3.619568678  0.000118670  0.000083726     0.276276009  0.000043226  0.000067937
    -0.001879919 12.024334770 -0.005787975    -0.000003355  0.083177741  0.027127464
    -0.003326536 -5.567272711 17.070270917    -0.000001356  0.000028203  0.058590576
  length of vectors
     3.619568681 12.024336310 17.955185481     0.276276021  0.087489633  0.058590583

VASP's OUTCAR for polymorph S23, relaxed in r2SCAN+D4
  FREE ENERGIE OF THE ION-ELECTRON SYSTEM (eV)
  ---------------------------------------------------
  free  energy   TOTEN  =      -473.95933804 eV
  energy  without entropy=     -473.95933804  energy(sigma->0) =     -473.95933804
  Edisp (eV):   -3.22886
  in kB      -5.23706    -0.11534    -0.05921    -0.00025     0.01333    -0.00050
  external pressure =       -1.80 kB  Pullay stress =        0.00 kB
 VOLUME and BASIS-vectors are now :
 -----------------------------------------------------------------------------
  energy-cutoff  :      600.00
  volume of cell :      754.01
      direct lattice vectors                 reciprocal lattice vectors
     3.625241894  0.000085122  0.000214988     0.275843658  0.000045313  0.000057210
    -0.001994983 12.077963030  0.052649743    -0.000003512  0.082679954  0.026487628
    -0.002661578 -5.509155565 17.196584263    -0.000003438 -0.000253137  0.058069987
  length of vectors
     3.625241901 12.078077949 18.057500172     0.275843667  0.086819175  0.058070539

VASP's OUTCAR for polymorph S23, relaxed in r2SCAN+rVV10
  FREE ENERGIE OF THE ION-ELECTRON SYSTEM (eV)
  ---------------------------------------------------
  free  energy   TOTEN  =      -465.72181433 eV
  energy  without entropy=     -465.72181433  energy(sigma->0) =     -465.72181433
  in kB      -5.31710    -0.08783     0.00431     0.00276    -0.03031     0.00171
  external pressure =       -1.80 kB  Pullay stress =        0.00 kB
 VOLUME and BASIS-vectors are now :
 -----------------------------------------------------------------------------
  energy-cutoff  :      600.00
  volume of cell :      746.12
      direct lattice vectors                 reciprocal lattice vectors
     3.624329323  0.000681013  0.000912876     0.275913061  0.000104037  0.000143681
    -0.004538574 12.045752087 -0.006656720    -0.000022404  0.083031733  0.027005615
    -0.006804995 -5.559520200 17.093350184    -0.000014744  0.000032330  0.058512792
  length of vectors
     3.624329502 12.045754781 17.974730365     0.275913118  0.087313071  0.058512802

VASP's OUTCAR for TiSe2, relaxed in r2SCAN+D3(BJ)
  FREE ENERGIE OF THE ION-ELECTRON SYSTEM (eV)
  ---------------------------------------------------
  free  energy   TOTEN  =       -48.28403405 eV
  energy  without entropy=      -48.28177130  energy(sigma->0) =      -48.28290267
 Edisp (eV)   -0.59553
  in kB      -0.93846    -0.93846    -8.34454     0.00000    -0.00000     0.00000
  external pressure =       -3.41 kB  Pullay stress =        0.00 kB
 VOLUME and BASIS-vectors are now :
 -----------------------------------------------------------------------------
  energy-cutoff  :      600.00
  volume of cell :       65.38
      direct lattice vectors                 reciprocal lattice vectors
     3.520522627 -0.000000000  0.000000000     0.284048735  0.163995614 -0.000000000
    -1.760261313  3.048862029  0.000000000     0.000000000  0.327991228 -0.000000000
     0.000000000  0.000000000  6.090916205    -0.000000000 -0.000000000  0.164178913
  length of vectors
     3.520522627  3.520522627  6.090916205     0.327991228  0.327991228  0.164178913

VASP's OUTCAR for TiSe2, relaxed in r2SCAN+D4
  FREE ENERGIE OF THE ION-ELECTRON SYSTEM (eV)
  ---------------------------------------------------
  free  energy   TOTEN  =       -48.05117719 eV
  energy  without entropy=      -48.04910005  energy(sigma->0) =      -48.05013862
  Edisp (eV):   -0.35175
  in kB      -1.07410    -1.07410    -7.25984    -0.00000     0.00000     0.00000
  external pressure =       -3.14 kB  Pullay stress =        0.00 kB
 VOLUME and BASIS-vectors are now :
 -----------------------------------------------------------------------------
  energy-cutoff  :      600.00
  volume of cell :       66.83
      direct lattice vectors                 reciprocal lattice vectors
     3.532652706 -0.000000000  0.000000000     0.283073396  0.163432502 -0.000000000
    -1.766326353  3.059366986  0.000000000     0.000000000  0.326865003 -0.000000000
     0.000000000  0.000000000  6.183211198    -0.000000000 -0.000000000  0.161728262
  length of vectors
     3.532652706  3.532652706  6.183211198     0.326865003  0.326865003  0.161728262

VASP's OUTCAR for TiSe2, relaxed in r2SCAN+rVV10
  FREE ENERGIE OF THE ION-ELECTRON SYSTEM (eV)
  ---------------------------------------------------
  free  energy   TOTEN  =       -47.14333796 eV
  energy  without entropy=      -47.14113762  energy(sigma->0) =      -47.14223779
  in kB      -1.07637    -1.07637    -6.28664     0.00000    -0.00000     0.00000
  external pressure =       -2.81 kB  Pullay stress =        0.00 kB
 VOLUME and BASIS-vectors are now :
 -----------------------------------------------------------------------------
  energy-cutoff  :      600.00
  volume of cell :       66.13
      direct lattice vectors                 reciprocal lattice vectors
     3.531859357 -0.000000000  0.000000000     0.283136982  0.163469213 -0.000000000
    -1.765929678  3.058679926  0.000000000     0.000000000  0.326938426 -0.000000000
     0.000000000  0.000000000  6.121594805    -0.000000000 -0.000000000  0.163356124
  length of vectors
     3.531859357  3.531859357  6.121594805     0.326938426  0.326938426  0.163356124

VASP's OUTCAR for SiPb2Se4, relaxed in r2SCAN+D3(BJ)
  FREE ENERGIE OF THE ION-ELECTRON SYSTEM (eV)
  ---------------------------------------------------
  free  energy   TOTEN  =      -734.31219650 eV
  energy  without entropy=     -734.31219650  energy(sigma->0) =     -734.31219650
 Edisp (eV)   -4.24095
  in kB      -0.10266    -2.82030    -0.00592     0.00000     0.00000    -0.93470
  external pressure =       -0.98 kB  Pullay stress =        0.00 kB
 VOLUME and BASIS-vectors are now :
 -----------------------------------------------------------------------------
  energy-cutoff  :      600.00
  volume of cell :      807.06
      direct lattice vectors                 reciprocal lattice vectors
     0.000000000 -7.264251505  0.000000000     0.000000000 -0.137660432  0.000000000
    -8.539347083  0.000000000 -0.002330641    -0.117094814  0.000000000 -0.037216729
     4.134798624  0.000000000-13.009296838     0.000020978  0.000000000 -0.076861438
  length of vectors
     7.264251505  8.539347401 13.650581082     0.137660432  0.122866922  0.076861441

VASP's OUTCAR for SiPb2Se4, relaxed in r2SCAN+D4
  FREE ENERGIE OF THE ION-ELECTRON SYSTEM (eV)
  ---------------------------------------------------
  free  energy   TOTEN  =      -733.54384591 eV
  energy  without entropy=     -733.54384591  energy(sigma->0) =     -733.54384591
  Edisp (eV):   -3.41283
  in kB      -0.34368    -2.81451    -0.30628     0.00000     0.00000    -0.79177
  external pressure =       -1.15 kB  Pullay stress =        0.00 kB
 VOLUME and BASIS-vectors are now :
 -----------------------------------------------------------------------------
  energy-cutoff  :      600.00
  volume of cell :      828.45
      direct lattice vectors                 reciprocal lattice vectors
     0.000000000 -7.328063190  0.000000000    -0.000000000 -0.136461705  0.000000000
    -8.643820638  0.000000000 -0.000599632    -0.115687013 -0.000000000 -0.037045475
     4.188069136 -0.000000000-13.078660880     0.000005304  0.000000000 -0.076458729
  length of vectors
     7.328063190  8.643820659 13.732854528     0.136461705  0.121473668  0.076458729

VASP's OUTCAR for SiPb2Se4, relaxed in r2SCAN+rVV10
  FREE ENERGIE OF THE ION-ELECTRON SYSTEM (eV)
  ---------------------------------------------------
  free  energy   TOTEN  =      -723.15410203 eV
  energy  without entropy=     -723.15410203  energy(sigma->0) =     -723.15410203
  in kB      -0.39047    -2.98270    -0.35881     0.00000     0.00000    -0.92284
  external pressure =       -1.24 kB  Pullay stress =        0.00 kB
 VOLUME and BASIS-vectors are now :
 -----------------------------------------------------------------------------
  energy-cutoff  :      600.00
  volume of cell :      807.53
      direct lattice vectors                 reciprocal lattice vectors
     0.000000000 -7.259371072 -0.000000000    -0.000000000 -0.137752980  0.000000000
    -8.539705931  0.000000000 -0.040866704    -0.116919331  0.000000000 -0.037764213
     4.200863423 -0.000000000-13.006020768     0.000367377  0.000000000 -0.076768807
  length of vectors
     7.259371072  8.539803714 13.667619753     0.137752980  0.122866862  0.076769686

VASP's OUTCAR for SiSe2 (P2_1/c), relaxed in r2SCAN+D3(BJ)
  FREE ENERGIE OF THE ION-ELECTRON SYSTEM (eV)
  ---------------------------------------------------
  free  energy   TOTEN  =      -157.45483105 eV
  energy  without entropy=     -157.45483105  energy(sigma->0) =     -157.45483105
 Edisp (eV)   -1.64589
  in kB       0.14818    -0.32855     0.20823     0.00000     0.00000     0.06828
  external pressure =        0.01 kB  Pullay stress =        0.00 kB
 VOLUME and BASIS-vectors are now :
 -----------------------------------------------------------------------------
  energy-cutoff  :      600.00
  volume of cell :      319.40
      direct lattice vectors                 reciprocal lattice vectors
    -1.378951235  0.000000000  5.994453800    -0.000510209  0.000000000  0.166703503
     6.447273389 -0.000000000  0.019732398     0.154995203  0.000000000  0.035654762
    -0.000000000  8.258551137 -0.000000000     0.000000000  0.121086615  0.000000000
  length of vectors
     6.151014784  6.447303585  8.258551137     0.166704284  0.159043312  0.121086615

VASP's OUTCAR for SiSe2 (P2_1/c), relaxed in r2SCAN+D4
  FREE ENERGIE OF THE ION-ELECTRON SYSTEM (eV)
  ---------------------------------------------------
  free  energy   TOTEN  =      -157.19971225 eV
  energy  without entropy=     -157.19971225  energy(sigma->0) =     -157.19971225
  Edisp (eV):   -1.37253
  in kB       0.10553    -0.35962     0.17345     0.00000     0.00000     0.06352
  external pressure =       -0.03 kB  Pullay stress =        0.00 kB
 VOLUME and BASIS-vectors are now :
 -----------------------------------------------------------------------------
  energy-cutoff  :      600.00
  volume of cell :      323.44
      direct lattice vectors                 reciprocal lattice vectors
    -1.378900234  0.000000000  6.003540055    -0.000727051 -0.000000000  0.166401400
     6.483832395 -0.000000000  0.028329553     0.154075153  0.000000000  0.035388165
    -0.000000000  8.300789668  0.000000000     0.000000000  0.120470466  0.000000000
  length of vectors
     6.159858687  6.483894285  8.300789668     0.166402988  0.158086922  0.120470466

VASP's OUTCAR for SiSe2 (P2_1/c), relaxed in r2SCAN+rVV10
  FREE ENERGIE OF THE ION-ELECTRON SYSTEM (eV)
  ---------------------------------------------------
  free  energy   TOTEN  =      -154.15842279 eV
  energy  without entropy=     -154.15842279  energy(sigma->0) =     -154.15842279
  in kB       0.01255    -0.37087     0.43098     0.00000     0.00000     0.16933
  external pressure =        0.02 kB  Pullay stress =        0.00 kB
 VOLUME and BASIS-vectors are now :
 -----------------------------------------------------------------------------
  energy-cutoff  :      600.00
  volume of cell :      320.03
      direct lattice vectors                 reciprocal lattice vectors
    -1.447777487 -0.000000000  5.982266137    -0.001319698  0.000000000  0.166841352
     6.461654594  0.000000000  0.051111012     0.154463436  0.000000000  0.037381935
    -0.000000000  8.263263471 -0.000000000    -0.000000000  0.121017562  0.000000000
  length of vectors
     6.154962859  6.461856732  8.263263471     0.166846571  0.158922504  0.121017562

VASP's OUTCAR for SiSe2 (Ibam), relaxed in r2SCAN+D3(BJ)
  FREE ENERGIE OF THE ION-ELECTRON SYSTEM (eV)
  ---------------------------------------------------
  free  energy   TOTEN  =       -78.64417015 eV
  energy  without entropy=      -78.64417015  energy(sigma->0) =      -78.64417015
 Edisp (eV)   -0.77719
  in kB       0.06153     0.01150     0.15734    -0.00000     0.00000     0.00000
  external pressure =        0.08 kB  Pullay stress =        0.00 kB
 VOLUME and BASIS-vectors are now :
 -----------------------------------------------------------------------------
  energy-cutoff  :      600.00
  volume of cell :      168.03
      direct lattice vectors                 reciprocal lattice vectors
    -0.000000000 -0.000000000  5.837010613    -0.000000000 -0.103376956  0.171320573
     5.951663673 -0.000000000 -0.000000000     0.168020247  0.103376956  0.000000000
    -2.975831837  4.836667863  2.918505306     0.000000000  0.206753912  0.000000000
  length of vectors
     5.837010613  5.951663673  6.384873089     0.200093812  0.197275438  0.206753912

VASP's OUTCAR for SiSe2 (Ibam), relaxed in r2SCAN+D4
  FREE ENERGIE OF THE ION-ELECTRON SYSTEM (eV)
  ---------------------------------------------------
  free  energy   TOTEN  =       -78.52733165 eV
  energy  without entropy=      -78.52733165  energy(sigma->0) =      -78.52733165
  Edisp (eV):   -0.64884
  in kB      -0.06643    -0.08162     0.14095    -0.00000     0.00000     0.00000
  external pressure =       -0.00 kB  Pullay stress =        0.00 kB
 VOLUME and BASIS-vectors are now :
 -----------------------------------------------------------------------------
  energy-cutoff  :      600.00
  volume of cell :      170.67
      direct lattice vectors                 reciprocal lattice vectors
     0.000000000  0.000000000  5.844842941    -0.000000000 -0.102684249  0.171090996
     5.996802570 -0.000000000  0.000000000     0.166755532  0.102684249  0.000000000
    -2.998401285  4.869295962  2.922421471     0.000000000  0.205368498  0.000000000
  length of vectors
     5.844842941  5.996802570  6.421915655     0.199539931  0.195835294  0.205368498

VASP's OUTCAR for SiSe2 (Ibam), relaxed in r2SCAN+rVV10
  FREE ENERGIE OF THE ION-ELECTRON SYSTEM (eV)
  ---------------------------------------------------
  free  energy   TOTEN  =       -76.99293037 eV
  energy  without entropy=      -76.99293037  energy(sigma->0) =      -76.99293037
  in kB      -0.69191    -0.37904     0.04043     0.00000     0.00000     0.00000
  external pressure =       -0.34 kB  Pullay stress =        0.00 kB
 VOLUME and BASIS-vectors are now :
 -----------------------------------------------------------------------------
  energy-cutoff  :      600.00
  volume of cell :      168.27
      direct lattice vectors                 reciprocal lattice vectors
    -0.000000000 -0.000000000  5.845844375     0.000000000 -0.103855488  0.171061687
     5.978908078  0.000000000 -0.000000000     0.167254620  0.103855488  0.000000000
    -2.989454039  4.814382055  2.922922187    -0.000000000  0.207710977  0.000000000
  length of vectors
     5.845844375  5.978908078  6.376408404     0.200120122  0.196875774  0.207710977

VASP's OUTCAR for PbSe, relaxed in r2SCAN+D3(BJ)
  FREE ENERGIE OF THE ION-ELECTRON SYSTEM (eV)
  ---------------------------------------------------
  free  energy   TOTEN  =       -72.05439472 eV
  energy  without entropy=      -72.05439472  energy(sigma->0) =      -72.05439472
 Edisp (eV)   -0.34416
  in kB       0.40097     0.40097     0.40097     0.00000     0.00000    -0.00000
  external pressure =        0.40 kB  Pullay stress =        0.00 kB
 VOLUME and BASIS-vectors are now :
 -----------------------------------------------------------------------------
  energy-cutoff  :      600.00
  volume of cell :       57.80
      direct lattice vectors                 reciprocal lattice vectors
     0.000000000  3.068746573  3.068746573    -0.162932972  0.162932972  0.162932972
     3.068746573  0.000000000  3.068746573     0.162932972 -0.162932972  0.162932972
     3.068746573  3.068746573  0.000000000     0.162932972  0.162932972 -0.162932972
  length of vectors
     4.339863023  4.339863023  4.339863023     0.282208186  0.282208186  0.282208186

VASP's OUTCAR for PbSe, relaxed in r2SCAN+D4
  FREE ENERGIE OF THE ION-ELECTRON SYSTEM (eV)
  ---------------------------------------------------
  free  energy   TOTEN  =       -71.97810690 eV
  energy  without entropy=      -71.97810690  energy(sigma->0) =      -71.97810690
  Edisp (eV):   -0.26600
  in kB       0.34009     0.34009     0.34009     0.00000    -0.00000     0.00000
  external pressure =        0.34 kB  Pullay stress =        0.00 kB
 VOLUME and BASIS-vectors are now :
 -----------------------------------------------------------------------------
  energy-cutoff  :      600.00
  volume of cell :       58.13
      direct lattice vectors                 reciprocal lattice vectors
    -0.000000000  3.074684638  3.074684638    -0.162618304  0.162618304  0.162618304
     3.074684638  0.000000000  3.074684638     0.162618304 -0.162618304  0.162618304
     3.074684638  3.074684638  0.000000000     0.162618304  0.162618304 -0.162618304
  length of vectors
     4.348260716  4.348260716  4.348260716     0.281663164  0.281663164  0.281663164

VASP's OUTCAR for PbSe, relaxed in r2SCAN+rVV10
  FREE ENERGIE OF THE ION-ELECTRON SYSTEM (eV)
  ---------------------------------------------------
  free  energy   TOTEN  =       -71.07348878 eV
  energy  without entropy=      -71.07348878  energy(sigma->0) =      -71.07348878
  in kB       1.81061     1.81061     1.81061    -0.00000    -0.00000     0.00000
  external pressure =        1.81 kB  Pullay stress =        0.00 kB
 VOLUME and BASIS-vectors are now :
 -----------------------------------------------------------------------------
  energy-cutoff  :      600.00
  volume of cell :       57.80
      direct lattice vectors                 reciprocal lattice vectors
    -0.000000000  3.068752867  3.068752867    -0.162932638  0.162932638  0.162932638
     3.068752867  0.000000000  3.068752867     0.162932638 -0.162932638  0.162932638
     3.068752867  3.068752867  0.000000000     0.162932638  0.162932638 -0.162932638
  length of vectors
     4.339871924  4.339871924  4.339871924     0.282207607  0.282207607  0.282207607
